# Local structure and the atoms' vibrations: VBSO3, polymorph S57

The nominal charges in VBSO3 are V +5, B +3, S -2 and O -2.

Local structure and the atoms' vibrations of polymorph S57: near contacts, from the learned potential's harmonic phonons
| Pair | Contacts in the primitive cell | Mean length (Å) | Static variance (Å²) | Thermal σ² at 20 K (Å²) | At 300 K | Range of lengths (Å) | Range of σ² at 300 K |
| --- | --- | --- | --- | --- | --- | --- | --- |
| B–O from 1.35 Å | 12 | 1.409 | 0.0010 | 0.0025 | 0.0026 | 1.354 to 1.442 | 0.0021 to 0.0029 |
| B–O from 1.65 Å | 2 | 1.647 | 0.0000 | 0.0056 | 0.0083 | 1.647 to 1.647 | 0.0083 to 0.0083 |
| V–O | 18 | 1.918 | 0.0114 | 0.0024 | 0.0030 | 1.684 to 2.049 | 0.0019 to 0.0039 |
| S–S | 3 | 2.067 | 0.0065 | 0.0022 | 0.0030 | 2.010 to 2.181 | 0.0023 to 0.0045 |
| V–S | 4 | 2.455 | 0.0073 | 0.0028 | 0.0053 | 2.369 to 2.540 | 0.0037 to 0.0068 |

The atoms' vibrations in S57, where β is the reduced partition function ratio for a nominal isotope one unit heavier than the element's mean mass
| Element | Kinetic energy at 300 K (meV) | Mean force constant (N/m) | 1000 ln β per mass unit at 300 K | At 600 K |
| --- | --- | --- | --- | --- |
| B | 83.13 | 522 | 145.26 | 44.96 |
| O | 60.92 | 349 | 50.39 | 14.63 |
| S | 45.15 | 175 | 7.45 | 1.97 |
| V | 48.19 | 425 | 7.01 | 1.90 |

Limits and warnings
The motion is harmonic, so the peaks are symmetric. These values have no error bar of their own.
For these phonons DFT's structure of S57 was relaxed afresh in the learned potential, which changed it by 5.4% in volume and up to 0.34 Å in an atom's place. The phonons are those of the result, which can differ from the search's structure too.
For S in S57 45% of the rms force isn't harmonic at 600 K, so that element's motion is rough from there.
No separate long-range electric term is added to the phonons, so the splitting of longitudinal from transverse optical modes is missing at Γ and rough near it.
Neutrons are strongly absorbed by natural B, and that absorption is left out.

Wall time and hardware
The phonons, the pair distributions and the neutron spectra together, in the learned potential, for S57 (24 atoms in the cell): 45 s on one H100 and 20 CPU cores, both shared with up to five other calculations.
